# Powder patterns and thermal motion: Ge2Bi3Sb3F32, polymorph S7

DFT here is VASP in r²SCAN+rVV10.

The nominal charges in Ge2Bi3Sb3F32 are Ge +4, Bi +3, Sb +5 and F -1.

Conventional cell of polymorph S7 at 300 K, from DFT's static cell and the learned potential's expansion by zero-point and thermal motion together
| Space group | a (Å) | b | c | α (°) | β | γ |
| --- | --- | --- | --- | --- | --- | --- |
| P1 | 8.457 | 8.628 | 9.519 | 64.1 | 70.2 | 87.2 |

Its highest X-ray peaks from 2θ = 3.1° to 70°, simulated for a wavelength of 1.5406 Å and lines 0.12° wide, each given by the reflection that adds the most at its top, and how far the learned potential's own cell would shift that
| h k l | d (Å) | 2θ (°) | Peak's height (highest = 100) | Shift in 2θ (°) |
| --- | --- | --- | --- | --- |
| 1 0 0 | 7.899 | 11.19 | 44 | −0.06 |
| 0 1 0 | 7.704 | 11.48 | 64 | 0.00 |
| 0 2 1 | 4.306 | 20.61 | 86 | −0.01 |
| 2 0 1 | 4.178 | 21.25 | 100 | −0.11 |
| 0 0 2 | 4.002 | 22.19 | 82 | 0.00 |
| −1 2 1 | 3.691 | 24.09 | 76 | −0.05 |

Mean square displacements in S7 at 300 K, in the learned potential (Å²)
| F | Ge | Sb | Bi |
| --- | --- | --- | --- |
| 0.0248 | 0.0128 | 0.0133 | 0.0127 |

Limits and warnings
Texture, absorption, anomalous scattering and diffuse scattering are left out.
With the force constants interpolated between the supercell's own wave vectors, S7 has imaginary modes down to 0.14i THz, which are left out of any sum that meets them. At q = (−1/16, 1/16, 1/16) in the conventional cell's reciprocal axes, interpolation gives 0.14i THz, and a supercell that holds that wave vector gives 0.20 THz. So that mode is an artefact of the interpolation.
In S7 48% of the rms force at 600 K isn't harmonic, so its values at that temperature and above are rough.
No separate long-range electric term is added to the phonons, so the splitting of longitudinal from transverse optical modes is missing at Γ and rough near it.
